# A molecule's splitting by DFT for S1: CsZnCuF4

Its self-consistent runs, the preliminary ones and those for corrections included. Energies and band edges depend on the cutoff and k-points, and different programs and functionals share no zero. A gap that is reported also takes in k-points off these meshes
| Program | Functional | Cutoff (eV) | Cell | Å³/atom | k-points | Energy (eV) | Band edges on its mesh (eV) | Pressure (GPa) | Largest force (eV/Å) |
| --- | --- | --- | --- | --- | --- | --- | --- | --- | --- |
| Our DFT code | r2scan | 500 | Cs4Cu4Zn4F16 | 16.087 | 10 | −75545.80151 | 5.9600 7.7678 | 0.945 | 0.0303 |
| Our DFT code | r2scan | 500 | Cs4Cu4Zn4F16 | 16.522 | 10 | −75545.84102 | 5.6444 7.5023 | −0.007 | 0.0042 |
| Our DFT code | r2scan | 500 | Cs4Cu4Zn4F16 | 16.522 | 30 | −75545.84110 | 5.6444 7.5023 | −0.007 | 0.0042 |
| Our DFT code | r2scan | 500 | F32Cu8Cs8Zn8 | 38.686 | 4 | −151088.30858 | −0.0494 1.4970 | −0.112 | 0.0161 |
| Our DFT code | r2scan | 500 | O1H2 | 650.000 | 1 | −600.36901 | −7.5538 −0.3217 | 0.000 | 0.0192 |
| Our DFT code | r2scan | 500 | F32Cu8Cs8Zn8O1H2 | 36.719 | 4 | −151687.19077 | −0.0995 0.7797 | −0.059 | 1.1545 |
| Our DFT code | r2scan | 500 | F32Cu8Cs8Zn8 | 38.686 | 4 | −151088.30859 | −0.0493 1.4971 | −0.112 | 0.0160 |
| Our DFT code | r2scan | 500 | F32Cu8Cs8Zn8O1H2 | 36.719 | 4 | −151687.49058 | −0.0292 0.7238 | −0.091 | 0.2797 |
| Our DFT code | r2scan | 500 | F32Cu8Cs8Zn8O1H2 | 36.719 | 4 | −151687.59518 | 0.0135 0.6982 | −0.061 | 0.5902 |
| Our DFT code | r2scan | 500 | F32Cu8Cs8Zn8O1H2 | 36.719 | 4 | −151687.63114 | −0.0082 0.6637 | −0.088 | 0.3288 |
| Our DFT code | r2scan | 500 | F32Cu8Cs8Zn8O1H2 | 36.719 | 4 | −151687.65960 | −0.0185 0.7150 | −0.060 | 0.3325 |
| Our DFT code | r2scan | 500 | F32Cu8Cs8Zn8O1H2 | 36.719 | 4 | −151687.68308 | −0.0068 0.7382 | −0.018 | 0.3810 |
| Our DFT code | r2scan | 500 | F32Cu8Cs8Zn8O1H2 | 36.719 | 4 | −151687.69211 | −0.0087 0.6971 | −0.004 | 0.3868 |
| Our DFT code | r2scan | 500 | F32Cu8Cs8Zn8O1H2 | 36.719 | 4 | −151687.69968 | −0.0099 0.6500 | −0.003 | 0.3897 |
| Our DFT code | r2scan | 500 | F32Cu8Cs8Zn8O1H2 | 36.719 | 4 | −151687.70106 | −0.0064 0.6748 | −0.002 | 0.3923 |
| Our DFT code | r2scan | 500 | F32Cu8Cs8Zn8O1H2 | 36.719 | 4 | −151687.70206 | −0.0012 0.6885 | −0.003 | 0.3959 |
| Our DFT code | r2scan | 500 | F32Cu8Cs8Zn8O1H2 | 36.719 | 4 | −151687.70344 | −0.0037 0.6798 | −0.003 | 0.3960 |
| Our DFT code | r2scan | 500 | F32Cu8Cs8Zn8O1H2 | 36.719 | 4 | −151687.71289 | −0.0123 0.5419 | 0.014 | 0.3755 |
| Our DFT code | r2scan | 500 | F32Cu8Cs8Zn8O1H2 | 36.719 | 4 | −151688.73138 | −0.0058 1.5401 | −0.123 | 0.2697 |
| Our DFT code | r2scan | 500 | F32Cu8Cs8Zn8O1H2 | 36.719 | 4 | −151688.76325 | −0.0025 1.5431 | −0.118 | 0.0781 |
| Our DFT code | r2scan | 500 | F32Cu8Cs8Zn8O1H2 | 36.719 | 4 | −151688.82350 | −0.0029 1.5422 | −0.121 | 0.1465 |
| Our DFT code | r2scan | 500 | F32Cu8Cs8Zn8O1H2 | 36.719 | 4 | −151688.93394 | −0.0029 1.5415 | −0.125 | 0.2668 |
| Our DFT code | r2scan | 500 | F32Cu8Cs8Zn8O1H2 | 36.719 | 4 | −151689.09767 | −0.0215 1.5216 | −0.118 | 0.4097 |
| Our DFT code | r2scan | 500 | F32Cu8Cs8Zn8O1H2 | 36.719 | 4 | −151689.19604 | −0.0535 1.4863 | −0.081 | 0.3927 |
| Our DFT code | r2scan | 500 | F32Cu8Cs8Zn8O1H2 | 36.719 | 4 | −151689.21502 | −0.0226 1.5119 | −0.077 | 0.4400 |
| Our DFT code | r2scan | 500 | F32Cu8Cs8Zn8O1H2 | 36.719 | 4 | −151689.24788 | 0.0363 1.5563 | −0.083 | 0.4993 |
| Our DFT code | r2scan | 500 | F32Cu8Cs8Zn8O1H2 | 36.719 | 4 | −151689.29064 | 0.1416 1.6310 | −0.083 | 0.5830 |
| Our DFT code | r2scan | 500 | F32Cu8Cs8Zn8O1H2 | 36.719 | 4 | −151689.31097 | 0.2681 1.7105 | −0.080 | 0.6576 |
| Our DFT code | r2scan | 500 | F32Cu8Cs8Zn8O1H2 | 36.719 | 4 | −151689.30757 | 0.2976 1.7381 | −0.089 | 0.6788 |
| Our DFT code | r2scan | 500 | F32Cu8Cs8Zn8O1H2 | 36.719 | 4 | −151689.30620 | 0.2669 1.7315 | −0.093 | 0.6853 |
| Our DFT code | r2scan | 500 | F32Cu8Cs8Zn8O1H2 | 36.719 | 4 | −151689.31103 | 0.1694 1.6686 | −0.096 | 0.6521 |
| Our DFT code | r2scan | 500 | F32Cu8Cs8Zn8O1H2 | 36.719 | 4 | −151689.34131 | −0.0097 1.5341 | −0.099 | 0.5175 |
| Our DFT code | r2scan | 500 | F32Cu8Cs8Zn8O1H2 | 36.719 | 4 | −151689.34188 | −0.0127 1.5299 | −0.099 | 0.5161 |
| Our DFT code | r2scan | 500 | F32Cu8Cs8Zn8O1H2 | 36.719 | 4 | −151689.36927 | −0.2466 1.2875 | −0.054 | 0.2768 |
| Our DFT code | r2scan | 500 | F32Cu8Cs8Zn8O1H2 | 36.719 | 4 | −151689.30793 | 0.2881 1.7223 | −0.080 | 0.6687 |
| Our DFT code | r2scan | 500 | F32Cu8Cs8Zn8O1H2 | 36.719 | 4 | −151689.35649 | −0.2592 1.2839 | −0.059 | 0.3728 |
| Our DFT code | r2scan | 500 | F32Cu8Cs8Zn8O1H2 | 36.719 | 4 | −151689.30712 | 0.2961 1.7415 | −0.090 | 0.6761 |
| Our DFT code | r2scan | 500 | F32Cu8Cs8Zn8O1H2 | 36.719 | 4 | −151689.47824 | 0.3084 1.7859 | −0.172 | 0.2004 |
| Our DFT code | r2scan | 500 | F32Cu8Cs8Zn8O1H2 | 36.719 | 4 | −151689.47861 | 0.3139 1.7910 | −0.171 | 0.2100 |
| Our DFT code | r2scan | 500 | F32Cu8Cs8Zn8O1H2 | 36.719 | 4 | −151688.14101 | −0.0268 0.4607 | −0.019 | 0.4101 |
| Our DFT code | r2scan | 500 | F32Cu8Cs8Zn8O1H2 | 36.719 | 8 | −151687.70372 | −0.0045 0.6403 | −0.003 | 0.3957 |
| Our DFT code | r2scan | 500 | F32Cu8Cs8Zn8 | 38.686 | 8 | −151088.30910 | −0.0493 1.4972 | −0.112 | 0.0160 |
| Our DFT code | r2scan | 500 | F32Cu8Cs8Zn8 | 38.686 | 4 | −151088.30721 | −0.0446 1.5001 | −0.115 | 0.0352 |
| Our DFT code | r2scan | 500 | F32Cu8Cs8Zn8O1H2 | 36.719 | 8 | −151689.47910 | 0.3139 1.7910 | −0.171 | 0.2100 |
| Our DFT code | r2scan | 500 | F32Cu8Cs8Zn8O1H2 | 36.719 | 8 | −151688.14102 | −0.0273 0.4242 | −0.018 | 0.4108 |
